# Local structure and the atoms' vibrations: Fr5Hg, polymorph S8

Fr5Hg is treated as an alloy, with no charges.

Local structure and the atoms' vibrations of polymorph S8: near contacts, from PET-MAD's harmonic phonons
| Pair | Contacts in the primitive cell | Mean length (Å) | Static variance (Å²) | Thermal σ² at 20 K (Å²) | At 300 K | Range of lengths (Å) | Range of σ² at 300 K |
| --- | --- | --- | --- | --- | --- | --- | --- |
| Hg–Hg | 11 | 3.047 | 0.0005 | 0.0033 | 0.0255 | 3.011 to 3.080 | 0.0222 to 0.0304 |
| Fr–Hg from 3.69 Å | 45 | 3.873 | 0.0034 | 0.0044 | 0.0411 | 3.690 to 4.022 | 0.0309 to 0.0610 |
| Fr–Hg from 4.45 Å | 1 | 4.454 | 0.0000 | 0.0095 | 0.1165 | 4.454 to 4.454 | 0.1165 to 0.1165 |

The atoms' vibrations in S8, where β is the reduced partition function ratio for a nominal isotope one unit heavier than the element's mean mass
| Element | Kinetic energy at 300 K (meV) | Mean force constant (N/m) | 1000 ln β per mass unit at 300 K | At 600 K |
| --- | --- | --- | --- | --- |
| Hg | 38.93 | 24 | 0.03 | 0.01 |
| Fr | 38.92 | 25 | 0.02 | 0.01 |

Limits and warnings
The motion is harmonic, so the peaks are symmetric. These values have no error bar of their own. In a shaken cell the potential's harmonic forces are 0.77 times r²SCAN+rVV10's, and σ² goes as the inverse square root of that ratio when cold and as its inverse when hot.
For these phonons DFT's structure of S8 was relaxed afresh in PET-MAD, which changed it by 9.9% in volume and up to 1.13 Å in an atom's place. The phonons are those of the result, which can differ from the search's structure too.
With the force constants interpolated between the supercell's own wave vectors, S8 has imaginary modes down to 0.48i THz, which are left out of any sum that meets them. At q = (1/2, 1/2, 0) in the conventional cell's reciprocal axes, interpolation gives 0.48i THz, and a supercell that holds that wave vector gives 0.47 THz. So that mode is an artefact of the interpolation. False softness tends to overstate the atoms' thermal motion, and makes other values that hang on the lowest modes less sure.
In S8 49% of the rms force at 100 K isn't harmonic, so its values at that temperature and above are rough.
No neutron scattering length is tabulated for Fr in pymatgen, so no G(r) is given for neutrons.

Potential
The potential here is PET-MAD (pet-mad-s v1.6.0), an open one that learned r²SCAN and covers these elements. It has no spin–orbit coupling, and no bar covers that. Fr is given a mass of 223.02, and the heat and damage of radioactive decay are left out.

Wall time and hardware
The phonons and the pair distributions, in PET-MAD, for S8 (48 atoms in the cell): 289 s on 60 CPU cores, of which the potential used 32.
